# Excerpts of the magnetic runs: Y2V4Cu3O16 (part 2 of 3)

These runs are our DFT code's, and start from VASP's structure. Unless another functional is named they are based on r²SCAN, with a Hubbard U where the polymorph has one.

The nominal charges in Y2V4Cu3O16 are Y +3, V +5, Cu +2 and O -2.

Our DFT code, the lowest of the runs with spin–orbit coupling, polymorph S3. Fully relativistic potentials give this energy a zero of its own.
  R²SCAN+U gives a shell that isn't half full too little orbital moment, in an f shell by several times, so its orbital and total
  moments here are unreliable
Magnetization: |M| = 0.0000 μB,  M = (-0.0000, +0.0000, +0.0000) μB
E sigma→0 (E₀):  -193511.984987 eV
--- Hubbard shell moments (per corrected site; Tr N in electrons; μ in μ_B) ---
  shell 0 (Cu): Tr N=9.2077  μ_S=(+0.4433, -0.2616, -0.4875)  μ_L=(+0.0509, -0.0164, -0.0441)  μ=(+0.4942, -0.2780, -0.5316)
  shell 1 (Cu): Tr N=9.2524  μ_S=(+0.3975, -0.2347, -0.4372)  μ_L=(+0.0159, -0.0112, -0.0168)  μ=(+0.4134, -0.2459, -0.4540)
  shell 2 (Cu): Tr N=9.2028  μ_S=(+0.4435, -0.2617, -0.4878)  μ_L=(+0.0499, -0.0185, -0.0377)  μ=(+0.4934, -0.2802, -0.5255)
  shell 3 (Cu): Tr N=9.2048  μ_S=(+0.4429, -0.2614, -0.4872)  μ_L=(+0.0479, -0.0165, -0.0412)  μ=(+0.4908, -0.2779, -0.5284)
  shell 4 (Cu): Tr N=9.2579  μ_S=(-0.3919, +0.2314, +0.4312)  μ_L=(-0.0153, +0.0115, +0.0163)  μ=(-0.4072, +0.2429, +0.4474)
  (the other shells' lines are left out)



Our DFT code, high-frequency dielectric tensor by linear response in HSE06, polymorph S3, and the hybrid's share of exact exchange
  4.455    0.032   -0.059
  0.032    4.251   -0.006
 -0.059   -0.006    4.671
3 / trace = 3 / 13.377 = 0.224
Our DFT code warned that the k-mesh looks too coarse for this response.

On the structure relaxed in r2SCAN+EpsX+D4, polymorph S3 (100 atoms, P1, 11.44 Å³ an atom). The gaps are between the points of a coarse k-mesh, and so are upper limits
method and order                E (eV)         gap (eV)  net moment (μB)  moments (μB)
r2SCAN+EpsX+D4, lowest order    -193524.42646  4.24      0.0              Cu |m| 0.75 to 0.81
r2SCAN+EpsX+D4, parallel spins  -193524.42043  4.058     12.0             Cu |m| 0.76 to 0.81
HSE06+D4, lowest order          -193265.07889  3.122     0.0              Cu |m| 0.72 to 0.78

The lowest order's own cell after that relaxation, and its moments over 0.3 μB, polymorph S3
a =  -2.4153  -5.9931   0.0062  (Å; length 6.461)
b =  -7.7694   6.0088   0.0053  (Å; length 9.822)
c =  -0.7851  -0.9864 -18.7299  (Å; length 18.772)
element  fractional position   moment (μB)
Cu       0.9409 0.1428 0.0722  +0.81
Cu       0.2498 0.2489 0.5003  +0.76
Cu       0.8128 0.1076 0.4288  +0.81
Cu       0.6849 0.3942 0.5730  +0.81
Cu       0.0141 0.4944 0.9989  -0.76
Cu       0.5837 0.4350 0.9427  +0.78
Cu       0.4409 0.6428 0.0722  -0.81
Cu       0.7498 0.7489 0.5003  -0.76
Cu       0.3128 0.6076 0.4288  -0.81
Cu       0.1850 0.8942 0.5730  -0.81
Cu       0.5141 0.9944 0.9989  +0.76
Cu       0.0837 0.9350 0.9427  -0.78

Starting structure, polymorph S5, as r²SCAN+rVV10 relaxed it
atoms  volume (Å³ an atom)
50     11.551

Our DFT code, linear response in r²SCAN+U, polymorph S5, in a first state, with U in = Cu 4.0 eV, cell repeated 1×1×1
Crystal: 50 atoms, lattice volume = 577.531 Å³
Cu (atom 40 and its equivalents): n₀ = 9.1969, χ₀ = -0.0844 eV⁻¹, χ = -0.0667 eV⁻¹, U = 3.137 eV
Cu (atom 41 and its equivalents): n₀ = 9.2446, χ₀ = -0.0863 eV⁻¹, χ = -0.0658 eV⁻¹, U = 3.617 eV
Cu (atom 42 and its equivalents): n₀ = 9.2215, χ₀ = -0.0854 eV⁻¹, χ = -0.0660 eV⁻¹, U = 3.436 eV
Cu (atom 44 and its equivalents): n₀ = 9.2626, χ₀ = -0.0915 eV⁻¹, χ = -0.0671 eV⁻¹, U = 3.970 eV

Our DFT code, linear response in r²SCAN+U, polymorph S5, in the lowest state of the search below, with U in = Cu 3.46 eV, cell repeated 1×1×1
Crystal: 50 atoms, lattice volume = 577.531 Å³
Cu (atom 40 and its equivalents): n₀ = 9.2043, χ₀ = -0.0892 eV⁻¹, χ = -0.0691 eV⁻¹, U = 3.252 eV
Cu (atom 41 and its equivalents): n₀ = 9.2487, χ₀ = -0.0896 eV⁻¹, χ = -0.0672 eV⁻¹, U = 3.719 eV
Cu (atom 42 and its equivalents): n₀ = 9.2270, χ₀ = -0.0891 eV⁻¹, χ = -0.0677 eV⁻¹, U = 3.542 eV
Cu (atom 44 and its equivalents): n₀ = 9.2651, χ₀ = -0.0944 eV⁻¹, χ = -0.0682 eV⁻¹, U = 4.064 eV

U by element, polymorph S5. The U used comes from the state before the last search, as the mean over that element's sites, and the last column is how far it moves when recalculated in that search's lowest state
element  U used (eV)  from             change (eV)
Cu       3.46         linear response  0.1

Occupation-matrix control in r²SCAN+U, polymorph S5, Cu with 9 electrons: 5 of 5 starts converged, and the lowest 5 end within 1 meV an ion of each other
above lowest (eV an ion)  gap (eV)  moments (μB)
0.0000                    1.58      O |m| 0.00 to 0.11 Cu |m| 0.66 to 0.75

Our DFT code, U-ramping in r²SCAN+U, polymorph S5 (some columns)
ramp step   1: up U = 0.0000 eV  F+E_penalty+E_count = -96796.15195032 eV  (n_scf = 24, accepted)
ramp step   2: up U = 0.2500 eV  F+E_penalty+E_count = -96795.88626824 eV  (n_scf = 12, accepted)
ramp step   3: up U = 0.5000 eV  F+E_penalty+E_count = -96795.62432400 eV  (n_scf = 12, accepted)
ramp step   4: up U = 1.0000 eV  F+E_penalty+E_count = -96795.11105655 eV  (n_scf = 13, accepted)
ramp step   5: up U = 1.5000 eV  F+E_penalty+E_count = -96794.61113015 eV  (n_scf = 13, accepted)
ramp step   6: up U = 2.2500 eV  F+E_penalty+E_count = -96793.88456174 eV  (n_scf = 14, accepted)
ramp step   7: up U = 3.0000 eV  F+E_penalty+E_count = -96793.18426781 eV  (n_scf = 15, accepted)
ramp step   8: up U = 3.4600 eV  F+E_penalty+E_count = -96792.76715305 eV  (n_scf = 15, accepted)

The routes to the ground state at that U, polymorph S5. Each is named for its start, which the run is free to leave. The fillings tried have the nominal charge's count of electrons, or one within an electron of it. Where none of them beat the state that the search began with, an element's lowest filling is that state's
route                          E (eV)        gap (eV)  moments (μB)
lowest of all                  -96792.76715  1.584     O |m| 0.00 to 0.11 Cu +0.75,+0.69,+0.71,+0.71,+0.66,+0.75
each element's lowest filling  -96792.76715  1.588     O |m| 0.00 to 0.11 Cu +0.75,+0.69,+0.71,+0.71,+0.66,+0.75
Our code's search              -96792.76715  1.583     O |m| 0.00 to 0.11 Cu +0.75,+0.69,+0.71,+0.71,+0.66,+0.75
U-ramping                      -96792.76715  1.584     O |m| 0.00 to 0.11 Cu +0.75,+0.69,+0.71,+0.71,+0.66,+0.75

The state that goes on, after relaxation of the cell and atoms in r²SCAN+U+D4, polymorph S5
state      atoms  volume (Å³ an atom)  space group  E (eV)        gap (eV)  moments (μB)
filling 1  50     11.621               P-1          -96797.27381  1.593     O |m| 0.00 to 0.11 Cu +0.75,+0.69,+0.71,+0.71,+0.67,+0.75

The primitive cell to which the supercells and wavevectors below refer, and its spins, polymorph S5
a =   5.1241   0.0001   0.0083  (Å; length 5.124)
b =   1.6785   9.7533   0.0210  (Å; length 9.897)
c =   0.1848   3.0460  11.6325  (Å; length 12.026)
element  fractional position   moment (μB)
Cu       0.5967 0.3561 0.6829  +0.75
Cu       0.0004 0.5002 0.4999  +0.69
Cu       0.7768 0.6154 0.7956  +0.71
Cu       0.2244 0.3852 0.2042  +0.71
Cu       0.5006 0.5002 1.0000  +0.67
Cu       0.4043 0.6444 0.3169  +0.75

Collinear spin orders in r²SCAN+U, polymorph S5: the lowest 14 of 33, each against parallel spins in its own supercell (rows of the matrix on the primitive cell)
supercell    spins         above parallel (meV a primitive cell)  gap (eV)
101/011/002  udduudduuddu  -7.196                                 1.83
101/010/002  udduudduuddu  -6.691                                 1.82
100/010/001  uduuuu        -5.337                                 1.62
101/010/002  udduddduuduu  -4.146                                 1.74
110/020/001  uudduudduudd  -3.798                                 1.82
100/010/001  uddduu        -3.653                                 1.66
100/010/001  uddddu        -3.611                                 1.61
100/010/001  ududuu        -3.376                                 1.64
110/020/001  udududdududu  -3.256                                 1.80
101/010/002  uudduuduuuud  -2.949                                 1.64
100/010/001  uduudu        -2.482                                 1.66
101/010/002  udududdududu  -2.288                                 1.78
101/010/002  ududddduduuu  -2.240                                 1.80
100/010/001  uudddd        -2.225                                 1.64

The order that is called the lowest from here on, polymorph S5
udduudduuddu in 101/011/002


Our DFT code, HSE06, polymorph S5, the lowest order, run in supercell 101/011/002
Crystal: 100 atoms, lattice volume = 1162.115 Å³
Magnetization: 0.0000 μB (454.0000 up, 454.0000 down)
Absolute magnetization: 12.3856 μB (∫|ρ↑−ρ↓|, with the PAW one-centre terms)
E sigma→0 (E₀):  -193244.879514 eV

Our DFT code, HSE06, polymorph S5, a rival (uduuuu in 100/010/001), run in supercell 101/011/002
Crystal: 100 atoms, lattice volume = 1162.115 Å³
Magnetization: 8.0000 μB (458.0000 up, 450.0000 down)
Absolute magnetization: 12.5287 μB (∫|ρ↑−ρ↓|, with the PAW one-centre terms)
E sigma→0 (E₀):  -193244.874173 eV


Classical Monte Carlo on the fitted couplings, without anisotropy, polymorph S5. Those that aren't determined keep the damped fit's own values. The order parameter m is the root of the spins' share in their strongest wavevector, and the other columns are the largest cell's. χ is from the net moment's mean square with nothing subtracted, so in a cell with a net moment it grows with the cell
T (K)  m, 288 spins  m, 1440 spins  m, 4032 spins  C (k_B a spin)  χ (μB/T a spin)  net moment / saturation  wavevector
0.78   0.795         0.832          0.843          0.94            0.025            0.006                    0.5 0.5 0.5
1.04   0.723         0.766          0.794          0.97            0.0224           0.006                    0.5 0.5 0.5
1.38   0.711         0.700          0.733          1.12            0.0212           0.007                    0.5 0.5 0.5
1.82   0.632         0.559          0.581          1.23            0.0239           0.009                    0.5 0.5 0.5
2.26   0.572         0.528          0.516          1.22            0.023            0.010                    0.5 0.5 0.5
2.99   0.490         0.338          0.260          1.01            0.0209           0.011                    0.5 0.375 0.5
3.97   0.369         0.193          0.127          0.93            0.0202           0.012                    0.5 0.25 0.5
5      0.298         0.157          0.100          0.70            0.0182           0.013                    0.429 0.875 0.5

Peaks in that Monte Carlo, polymorph S5
spins  peak of m's variance (K)  maximum of smoothed C (K)  its height (k_B a spin)
288    0.91                      3.45                       1.37
1440   1.66                      2.79                       1.19
4032   2.57                      2.6                        1.29
peak of m's variance for 8 sets of couplings drawn from the fit's errors, each cooled through half as many temperatures, 288 spins (K): 2.91, 2.27, 0.85, 1.75, 0.62, 0.79, 1.78, 2.75
their standard deviation (K): 0.9
m at the lowest temperature (0.311 K), from the smallest cell to the largest: 0.924, 0.932, 0.937
the largest cell's strongest wavevector at the 31 temperatures below the peak: 0.5 0.5 0.5 at 31
its highest m there: 0.937

The lowest order after its own relaxation in r²SCAN+U+D4, polymorph S5. A supercell has its own k-mesh, so this energy doesn't compare with the primitive cell's
state         atoms  volume (Å³ an atom)  space group  E (eV)         gap (eV)  moments (μB)
lowest order  100    11.62                P-1          -193594.56337  1.819     O |m| 0.00 to 0.10 Cu |m| 0.66 to 0.74



Our DFT code, the lowest of the runs with spin–orbit coupling, polymorph S5. Fully relativistic potentials give this energy a zero of its own.
  R²SCAN+U gives a shell that isn't half full too little orbital moment, in an f shell by several times, so its orbital and total
  moments here are unreliable
Magnetization: |M| = 0.0000 μB,  M = (-0.0000, +0.0000, +0.0000) μB
E sigma→0 (E₀):  -193511.971049 eV
--- Hubbard shell moments (per corrected site; Tr N in electrons; μ in μ_B) ---
  shell 0 (Cu): Tr N=9.2066  μ_S=(+0.5215, -0.1260, +0.4664)  μ_L=(+0.0648, -0.0064, +0.0318)  μ=(+0.5863, -0.1323, +0.4982)
  shell 1 (Cu): Tr N=9.2500  μ_S=(-0.4714, +0.1137, -0.4216)  μ_L=(-0.0155, -0.0036, -0.0305)  μ=(-0.4868, +0.1101, -0.4521)
  shell 2 (Cu): Tr N=9.2250  μ_S=(-0.4966, +0.1196, -0.4441)  μ_L=(-0.0374, -0.0161, -0.0238)  μ=(-0.5340, +0.1035, -0.4680)
  shell 3 (Cu): Tr N=9.2251  μ_S=(+0.4965, -0.1196, +0.4440)  μ_L=(+0.0373, +0.0161, +0.0238)  μ=(+0.5339, -0.1035, +0.4678)
  shell 4 (Cu): Tr N=9.2641  μ_S=(+0.4496, -0.1086, +0.4027)  μ_L=(+0.0140, +0.0047, +0.0319)  μ=(+0.4636, -0.1039, +0.4345)
  (the other shells' lines are left out)



Our DFT code, high-frequency dielectric tensor by linear response in HSE06, polymorph S5, and the hybrid's share of exact exchange
  4.489   -0.095    0.055
 -0.095    4.638   -0.096
  0.055   -0.096    4.306
3 / trace = 3 / 13.433 = 0.223
Our DFT code warned that the k-mesh looks too coarse for this response.

On the structure relaxed in r2SCAN+EpsX+D4, polymorph S5 (100 atoms, P-1, 11.428 Å³ an atom). The gaps are between the points of a coarse k-mesh, and so are upper limits
method and order                E (eV)         gap (eV)  net moment (μB)  moments (μB)
r2SCAN+EpsX+D4, lowest order    -193524.69153  4.3       0.0              Cu |m| 0.74 to 0.81
r2SCAN+EpsX+D4, parallel spins  -193524.69184  4.055     12.0             Cu |m| 0.75 to 0.81
HSE06+D4, lowest order          -193265.04495  3.198     0.0              Cu |m| 0.71 to 0.78

The lowest order's own cell after that relaxation, and its moments over 0.3 μB, polymorph S5
a =  10.1899   0.0047   0.0126  (Å; length 10.190)
b =   3.4217  -9.6883  -0.0065  (Å; length 10.275)
c =   4.9144  -3.0150 -11.5712  (Å; length 12.928)
element  fractional position   moment (μB)
Cu       0.8173 0.6439 0.3171  +0.81
Cu       0.5003 0.4998 0.5001  -0.76
Cu       0.0954 0.3838 0.2045  -0.78
Cu       0.4053 0.6156 0.7958  +0.78
Cu       0.0003 0.4998 0.0001  +0.74
Cu       0.6834 0.3556 0.6830  -0.81
Cu       0.3173 0.6439 0.3171  -0.81
Cu       0.0003 0.4998 0.5001  +0.76
Cu       0.5954 0.3838 0.2045  +0.78
Cu       0.9053 0.6156 0.7958  -0.78
Cu       0.5003 0.4998 0.0001  -0.74
Cu       0.1834 0.3556 0.6830  +0.81

Starting structure, polymorph S6, as r²SCAN+rVV10 relaxed it
atoms  volume (Å³ an atom)
50     11.601

Our DFT code, linear response in r²SCAN+U, polymorph S6, in a first state, with U in = Cu 4.0 eV, cell repeated 1×1×1
Crystal: 50 atoms, lattice volume = 580.056 Å³
Cu (atom 40 and its equivalents): n₀ = 9.2269, χ₀ = -0.0851 eV⁻¹, χ = -0.0666 eV⁻¹, U = 3.272 eV
Cu (atom 41 and its equivalents): n₀ = 9.2500, χ₀ = -0.0876 eV⁻¹, χ = -0.0658 eV⁻¹, U = 3.771 eV
Cu (atom 42 and its equivalents): n₀ = 9.1956, χ₀ = -0.0850 eV⁻¹, χ = -0.0666 eV⁻¹, U = 3.246 eV
Cu (atom 44 and its equivalents): n₀ = 9.2596, χ₀ = -0.0912 eV⁻¹, χ = -0.0673 eV⁻¹, U = 3.899 eV

Our DFT code, linear response in r²SCAN+U, polymorph S6, in the lowest state of the search below, with U in = Cu 3.45 eV, cell repeated 1×1×1
Crystal: 50 atoms, lattice volume = 580.056 Å³
Cu (atom 40 and its equivalents): n₀ = 9.2328, χ₀ = -0.0886 eV⁻¹, χ = -0.0682 eV⁻¹, U = 3.369 eV
Cu (atom 41 and its equivalents): n₀ = 9.2537, χ₀ = -0.0909 eV⁻¹, χ = -0.0672 eV⁻¹, U = 3.870 eV
Cu (atom 42 and its equivalents): n₀ = 9.2027, χ₀ = -0.0897 eV⁻¹, χ = -0.0689 eV⁻¹, U = 3.362 eV
Cu (atom 44 and its equivalents): n₀ = 9.2625, χ₀ = -0.0938 eV⁻¹, χ = -0.0684 eV⁻¹, U = 3.965 eV

U by element, polymorph S6. The U used comes from the state before the last search, as the mean over that element's sites, and the last column is how far it moves when recalculated in that search's lowest state
element  U used (eV)  from             change (eV)
Cu       3.45         linear response  0.1

Occupation-matrix control in r²SCAN+U, polymorph S6, Cu with 9 electrons: 5 of 5 starts converged, and the lowest 5 end within 1 meV an ion of each other
above lowest (eV an ion)  gap (eV)  moments (μB)
0.0000                    1.57      O |m| 0.00 to 0.11 Cu |m| 0.67 to 0.74

Our DFT code, U-ramping in r²SCAN+U, polymorph S6 (some columns)
ramp step   1: up U = 0.0000 eV  F+E_penalty+E_count = -96796.07644274 eV  (n_scf = 24, accepted)
ramp step   2: up U = 0.2500 eV  F+E_penalty+E_count = -96795.81174141 eV  (n_scf = 12, accepted)
ramp step   3: up U = 0.5000 eV  F+E_penalty+E_count = -96795.55061338 eV  (n_scf = 12, accepted)
ramp step   4: up U = 1.0000 eV  F+E_penalty+E_count = -96795.03856168 eV  (n_scf = 13, accepted)
ramp step   5: up U = 1.5000 eV  F+E_penalty+E_count = -96794.53939280 eV  (n_scf = 13, accepted)
ramp step   6: up U = 2.2500 eV  F+E_penalty+E_count = -96793.81328303 eV  (n_scf = 15, accepted)
ramp step   7: up U = 3.0000 eV  F+E_penalty+E_count = -96793.11280188 eV  (n_scf = 15, accepted)
ramp step   8: up U = 3.4500 eV  F+E_penalty+E_count = -96792.70428954 eV  (n_scf = 15, accepted)

The routes to the ground state at that U, polymorph S6. Each is named for its start, which the run is free to leave. The fillings tried have the nominal charge's count of electrons, or one within an electron of it. Where none of them beat the state that the search began with, an element's lowest filling is that state's
route                          E (eV)        gap (eV)  moments (μB)
lowest of all                  -96792.70478  1.594     O |m| 0.00 to 0.11 Cu +0.71,-0.68,-0.74,-0.74,+0.67,+0.71
each element's lowest filling  -96792.70428  1.572     O |m| 0.00 to 0.11 Cu +0.71,+0.68,+0.74,+0.74,+0.67,+0.71
Our code's search              -96792.70478  1.594     O |m| 0.00 to 0.11 Cu +0.71,-0.68,-0.74,-0.74,+0.67,+0.71
U-ramping                      -96792.70429  1.568     O |m| 0.00 to 0.11 Cu +0.71,+0.68,+0.74,+0.74,+0.67,+0.71

The state that goes on, after relaxation of the cell and atoms in r²SCAN+U+D4, polymorph S6
state      atoms  volume (Å³ an atom)  space group  E (eV)        gap (eV)  moments (μB)
filling 1  50     11.638               P-1          -96797.28154  1.648     O |m| 0.00 to 0.10 Cu +0.74,+0.69,+0.74,+0.74,+0.69,+0.74

The primitive cell to which the supercells and wavevectors below refer, and its spins, polymorph S6
a =   5.1178  -0.0490  -0.0012  (Å; length 5.118)
b =   2.4297   6.0203  -0.0421  (Å; length 6.492)
c =   0.8127   0.9471  18.8071  (Å; length 18.848)
element  fractional position   moment (μB)
Cu       0.7170 0.2057 0.9279  +0.74
Cu       0.5004 0.0004 0.4999  +0.69
Cu       0.7848 0.2945 0.5720  +0.74
Cu       0.2158 0.7063 0.4279  +0.74
Cu       0.0004 0.5003 1.0000  +0.69
Cu       0.2836 0.7951 0.0720  +0.74

Collinear spin orders in r²SCAN+U, polymorph S6: the lowest 14 of 28, each against parallel spins in its own supercell (rows of the matrix on the primitive cell)
supercell    spins         above parallel (meV a primitive cell)  gap (eV)
101/010/002  uuuuuudddddd  -4.686                                 1.86
101/010/002  uddduuduuudd  -4.190                                 1.82
110/020/001  udududdududu  -3.484                                 1.86
110/020/001  uuduuddduddu  -2.870                                 1.86
101/010/002  uuududdddudu  4.084                                  1.85
101/010/002  uuduuddduddu  4.223                                  1.85
100/011/002  uuduuddduddu  4.448                                  1.69
101/010/002  uuduudduuddu  4.696                                  1.75
100/011/002  udududdududu  4.784                                  1.65
100/011/002  uuuuuudddddd  5.353                                  1.78
100/011/002  uudduudduudd  5.363                                  1.78
100/011/002  uuuuuududddd  5.480                                  1.75
100/011/002  uudduuduuudd  5.530                                  1.75
110/020/001  uuuuuudddddd  5.827                                  1.87

The order that is called the lowest from here on, polymorph S6
uuuuuudddddd in 101/010/002

Heisenberg fit, E = −Σ J s·s′ over pairs of unit spins within 7.0 Å, polymorph S6: 28 orders, rms energy 8.501 meV, rms miss of an order that is left out 0.384 meV
pair   distance (Å)  pairs a cell  J (meV)  error (meV)
Cu–Cu  3.18–3.18     4             1.744    0.020
Cu–Cu  3.70–3.70     4             -0.745   0.020
Cu–Cu  4.13–4.14     2             0.018    0.030
Cu–Cu  4.42–4.42     4             0.281    0.020
Cu–Cu  4.62–4.62     2             0.060    0.030
Cu–Cu  4.73–4.73     2             0.354    0.030
Cu–Cu  5.12–5.12     6             -0.037   0.011
Cu–Cu  6.35–6.36     2             -0.145   0.028
Cu–Cu  6.49–6.49     6             0.047    0.010
Cu–Cu  6.63–6.64     10            0.002    0.010
Cu–Cu  6.71–6.71     2             0.034    0.028
Cu–Cu  6.88–6.89     4             0.018    0.021

Our DFT code, HSE06, polymorph S6, the lowest order, run in supercell 101/010/002
Crystal: 100 atoms, lattice volume = 1163.812 Å³
Magnetization: 0.0000 μB (454.0000 up, 454.0000 down)
Absolute magnetization: 12.5820 μB (∫|ρ↑−ρ↓|, with the PAW one-centre terms)
E sigma→0 (E₀):  -193245.007695 eV

Our DFT code, HSE06, polymorph S6, a rival (uddduuduuudd in 101/010/002), run in supercell 101/010/002
Crystal: 100 atoms, lattice volume = 1163.812 Å³
Magnetization: 0.0000 μB (454.0000 up, 454.0000 down)
Absolute magnetization: 12.5950 μB (∫|ρ↑−ρ↓|, with the PAW one-centre terms)
E sigma→0 (E₀):  -193245.007218 eV

That rival above the lowest order, polymorph S6. It is the closest among the orders that fit one supercell with the lowest, kept their moments before the hybrid and differ from it in the fitted pairs' alignments. The hybrid's difference is rounded to a hundredth of a meV
functional  meV a primitive cell
r²SCAN+U    0.496
HSE06       0.240

Classical Monte Carlo on the fitted couplings, without anisotropy, polymorph S6. The order parameter m is the root of the spins' share in their strongest wavevector, and the other columns are the largest cell's. χ is from the net moment's mean square with nothing subtracted, so in a cell with a net moment it grows with the cell
T (K)  m, 576 spins  m, 960 spins  m, 4032 spins  C (k_B a spin)  χ (μB/T a spin)  net moment / saturation  wavevector
1.59   0.868         0.866         0.855          0.88            0.0142           0.006                    0.5 0 0.5
2      0.798         0.827         0.813          1.30            0.014            0.007                    0.5 0 0.5
2.61   0.782         0.774         0.749          1.08            0.0142           0.008                    0.5 0 0.5
3.46   0.648         0.688         0.637          1.08            0.0146           0.009                    0.5 0 0.5
4.6    0.529         0.530         0.456          1.51            0.0147           0.011                    0.5 0 0.5
5.68   0.374         0.327         0.198          1.25            0.0148           0.012                    0.5 0 0.25
7.54   0.267         0.225         0.129          0.89            0.0169           0.015                    0.5 0 0.25
10     0.228         0.187         0.102          0.71            0.0122           0.015                    0.5 0 0.25
12.4   0.209         0.170         0.091          0.55            0.0118           0.016                    0.5 0.083 0.5

Peaks in that Monte Carlo, polymorph S6
spins  peak of m's variance (K)  maximum of smoothed C (K)  its height (k_B a spin)
576    3.91                      4.93                       1.29
960    5.25                      5.29                       1.40
4032   5.0                       4.6                        1.41
peak of m's variance for 8 sets of couplings drawn from the fit's errors, each cooled through half as many temperatures, 576 spins (K): 3.41, 5.26, 4.11, 4.54, 4.95, 5.75, 1.98, 5.22
their standard deviation (K): 1.22
m at the lowest temperature (0.445 K), from the smallest cell to the largest: 0.963, 0.963, 0.961
the largest cell's strongest wavevector at the 36 temperatures below the peak: 0.5 0 0.5 at 36
its highest m there: 0.961

The lowest order after its own relaxation in r²SCAN+U+D4, polymorph S6. A supercell has its own k-mesh, so this energy doesn't compare with the primitive cell's
state         atoms  volume (Å³ an atom)  space group  E (eV)         gap (eV)  moments (μB)
lowest order  100    11.637               P-1          -193594.57202  1.856     Cu |m| 0.68 to 0.74



Our DFT code, the lowest of the runs with spin–orbit coupling, polymorph S6. Fully relativistic potentials give this energy a zero of its own.
  R²SCAN+U gives a shell that isn't half full too little orbital moment, in an f shell by several times, so its orbital and total
  moments here are unreliable
Magnetization: |M| = 0.0000 μB,  M = (-0.0000, -0.0000, +0.0000) μB
E sigma→0 (E₀):  -193511.997444 eV
--- Hubbard shell moments (per corrected site; Tr N in electrons; μ in μ_B) ---
  shell 0 (Cu): Tr N=9.2039  μ_S=(-0.3927, +0.2001, +0.5548)  μ_L=(-0.0409, +0.0119, +0.0481)  μ=(-0.4336, +0.2120, +0.6029)
  shell 1 (Cu): Tr N=9.2522  μ_S=(-0.3527, +0.1798, +0.4982)  μ_L=(-0.0154, +0.0039, +0.0206)  μ=(-0.3681, +0.1838, +0.5188)
  shell 2 (Cu): Tr N=9.2039  μ_S=(-0.3928, +0.2002, +0.5549)  μ_L=(-0.0409, +0.0118, +0.0485)  μ=(-0.4337, +0.2120, +0.6033)
  shell 3 (Cu): Tr N=9.2040  μ_S=(-0.3928, +0.2002, +0.5549)  μ_L=(-0.0409, +0.0118, +0.0485)  μ=(-0.4336, +0.2119, +0.6034)
  shell 4 (Cu): Tr N=9.2523  μ_S=(-0.3525, +0.1798, +0.4980)  μ_L=(-0.0154, +0.0040, +0.0206)  μ=(-0.3679, +0.1837, +0.5187)
  (the other shells' lines are left out)



Our DFT code, high-frequency dielectric tensor by linear response in HSE06, polymorph S6, and the hybrid's share of exact exchange
  4.439    0.115   -0.026
  0.115    4.221   -0.001
 -0.026   -0.001    4.676
3 / trace = 3 / 13.336 = 0.225
Our DFT code warned that the k-mesh looks too coarse for this response.

On the structure relaxed in r2SCAN+EpsX+D4, polymorph S6 (100 atoms, P-1, 11.448 Å³ an atom). The gaps are between the points of a coarse k-mesh, and so are upper limits
method and order                E (eV)         gap (eV)  net moment (μB)  moments (μB)
r2SCAN+EpsX+D4, lowest order    -193524.18348  4.342     0.0              Cu |m| 0.76 to 0.81
r2SCAN+EpsX+D4, parallel spins  -193524.17984  4.104     12.0             Cu |m| 0.76 to 0.81
HSE06+D4, lowest order          -193265.12826  3.207     0.0              Cu |m| 0.73 to 0.78

The lowest order's own cell after that relaxation, and its moments over 0.3 μB, polymorph S6
a =   2.4141   5.9895  -0.0340  (Å; length 6.458)
b =  -7.7647   6.0906  -0.0370  (Å; length 9.868)
c =  -4.2713   1.0131  18.6953  (Å; length 19.204)
element  fractional position   moment (μB)
Cu       0.5279 0.6797 0.9275  +0.81
Cu       0.0005 0.9998 0.4999  +0.76
Cu       0.4731 0.8199 0.5724  +0.81
Cu       0.5279 0.1798 0.4275  +0.81
Cu       0.0005 0.4998 0.9999  +0.76
Cu       0.4732 0.3200 0.0723  +0.81
Cu       0.0279 0.1797 0.9275  -0.81
Cu       0.5005 0.4998 0.4999  -0.76
Cu       0.9731 0.3199 0.5724  -0.81
Cu       0.0279 0.6798 0.4275  -0.81
Cu       0.5005 0.9998 0.9999  -0.76
Cu       0.9731 0.8200 0.0723  -0.81

Starting structure, polymorph S7, as r²SCAN+rVV10 relaxed it
atoms  volume (Å³ an atom)
50     11.633

Our DFT code, linear response in r²SCAN+U, polymorph S7, in a first state, with U in = Cu 4.0 eV, cell repeated 1×1×1
Crystal: 50 atoms, lattice volume = 581.644 Å³
Cu (atom 40 and its equivalents): n₀ = 9.2321, χ₀ = -0.0853 eV⁻¹, χ = -0.0665 eV⁻¹, U = 3.327 eV
Cu (atom 41 and its equivalents): n₀ = 9.2541, χ₀ = -0.0896 eV⁻¹, χ = -0.0668 eV⁻¹, U = 3.813 eV
Cu (atom 42 and its equivalents): n₀ = 9.1971, χ₀ = -0.0844 eV⁻¹, χ = -0.0667 eV⁻¹, U = 3.139 eV
Cu (atom 43 and its equivalents): n₀ = 9.2257, χ₀ = -0.0859 eV⁻¹, χ = -0.0663 eV⁻¹, U = 3.442 eV
Cu (atom 44 and its equivalents): n₀ = 9.2606, χ₀ = -0.0913 eV⁻¹, χ = -0.0675 eV⁻¹, U = 3.867 eV
Cu (atom 45 and its equivalents): n₀ = 9.2325, χ₀ = -0.0856 eV⁻¹, χ = -0.0666 eV⁻¹, U = 3.332 eV

Our DFT code, linear response in r²SCAN+U, polymorph S7, in the lowest state of the search below, with U in = Cu 3.49 eV, cell repeated 1×1×1
Crystal: 50 atoms, lattice volume = 581.644 Å³
Cu (atom 40 and its equivalents): n₀ = 9.2371, χ₀ = -0.0884 eV⁻¹, χ = -0.0679 eV⁻¹, U = 3.413 eV
Cu (atom 41 and its equivalents): n₀ = 9.2573, χ₀ = -0.0921 eV⁻¹, χ = -0.0678 eV⁻¹, U = 3.888 eV
Cu (atom 42 and its equivalents): n₀ = 9.2042, χ₀ = -0.0889 eV⁻¹, χ = -0.0690 eV⁻¹, U = 3.246 eV
Cu (atom 43 and its equivalents): n₀ = 9.2307, χ₀ = -0.0892 eV⁻¹, χ = -0.0678 eV⁻¹, U = 3.536 eV
Cu (atom 44 and its equivalents): n₀ = 9.2634, χ₀ = -0.0937 eV⁻¹, χ = -0.0685 eV⁻¹, U = 3.933 eV
Cu (atom 45 and its equivalents): n₀ = 9.2376, χ₀ = -0.0887 eV⁻¹, χ = -0.0681 eV⁻¹, U = 3.417 eV

U by element, polymorph S7. The U used comes from the state before the last search, as the mean over that element's sites, and the last column is how far it moves when recalculated in that search's lowest state
element  U used (eV)  from             change (eV)
Cu       3.49         linear response  0.08

Occupation-matrix control in r²SCAN+U, polymorph S7, Cu with 9 electrons: 5 of 5 starts converged, and the lowest 5 end within 1 meV an ion of each other
above lowest (eV an ion)  gap (eV)  moments (μB)
0.0000                    1.58      O |m| 0.00 to 0.11 Cu |m| 0.67 to 0.75

Our DFT code, U-ramping in r²SCAN+U, polymorph S7 (some columns)
ramp step   1: up U = 0.0000 eV  F+E_penalty+E_count = -96796.13626129 eV  (n_scf = 22, accepted)
ramp step   2: up U = 0.2500 eV  F+E_penalty+E_count = -96795.87037908 eV  (n_scf = 12, accepted)
ramp step   3: up U = 0.5000 eV  F+E_penalty+E_count = -96795.60787952 eV  (n_scf = 12, accepted)
ramp step   4: up U = 1.0000 eV  F+E_penalty+E_count = -96795.09255963 eV  (n_scf = 13, accepted)
ramp step   5: up U = 1.5000 eV  F+E_penalty+E_count = -96794.58948281 eV  (n_scf = 13, accepted)
ramp step   6: up U = 2.2500 eV  F+E_penalty+E_count = -96793.85642519 eV  (n_scf = 14, accepted)
ramp step   7: up U = 3.0000 eV  F+E_penalty+E_count = -96793.14779494 eV  (n_scf = 15, accepted)
ramp step   8: up U = 3.4900 eV  F+E_penalty+E_count = -96792.69745097 eV  (n_scf = 15, accepted)

The routes to the ground state at that U, polymorph S7. Each is named for its start, which the run is free to leave. The fillings tried have the nominal charge's count of electrons, or one within an electron of it. Where none of them beat the state that the search began with, an element's lowest filling is that state's
route                          E (eV)        gap (eV)  moments (μB)
lowest of all                  -96792.69778  1.612     O |m| 0.00 to 0.11 Cu +0.70,-0.68,-0.75,-0.70,+0.67,+0.70
each element's lowest filling  -96792.69744  1.587     O |m| 0.00 to 0.11 Cu +0.70,+0.68,+0.75,+0.70,+0.67,+0.71
Our code's search              -96792.69778  1.612     O |m| 0.00 to 0.11 Cu +0.70,-0.68,-0.75,-0.70,+0.67,+0.70
U-ramping                      -96792.69745  1.584     O |m| 0.00 to 0.11 Cu +0.70,+0.68,+0.75,+0.70,+0.67,+0.71

The state that goes on, after relaxation of the cell and atoms in r²SCAN+U+D4, polymorph S7
state      atoms  volume (Å³ an atom)  space group  E (eV)       gap (eV)  moments (μB)
filling 1  50     11.666               P1           -96797.1791  1.611     O |m| 0.00 to 0.11 Cu +0.71,+0.68,+0.75,+0.71,+0.67,+0.72

The primitive cell to which the supercells and wavevectors below refer, and its spins, polymorph S7
a =   5.1258  -0.0196  -0.0089  (Å; length 5.126)
b =   2.5341   6.0085  -0.0267  (Å; length 6.521)
c =   0.7198   1.1995  18.9039  (Å; length 18.956)
element  fractional position   moment (μB)
Cu       0.8553 0.1551 0.9392  +0.71
Cu       0.4872 0.0205 0.4979  +0.68
Cu       0.7842 0.2974 0.5713  +0.75
Cu       0.3746 0.6531 0.4429  +0.71
Cu       0.9978 0.4989 0.9996  +0.68
Cu       0.1410 0.8423 0.0599  +0.71

Collinear spin orders in r²SCAN+U, polymorph S7: the lowest 14 of 35, each against parallel spins in its own supercell (rows of the matrix on the primitive cell)
supercell    spins         above parallel (meV a primitive cell)  gap (eV)
101/010/002  uuudduddduud  -8.520                                 1.85
200/010/001  uuudddddduuu  -8.400                                 1.85
101/010/002  uuudududdudu  -8.380                                 1.80
200/010/001  udduddduuduu  -8.273                                 1.85
101/010/002  uddududuudud  -8.064                                 1.84
110/020/001  uuuudddddduu  -4.964                                 1.82
110/020/001  udddddduuuuu  -4.412                                 1.82
100/011/002  ududddduduuu  -2.855                                 1.75
110/020/001  uuududdddudu  -2.617                                 1.79
100/011/002  uududddduduu  -2.374                                 1.74
100/010/001  udduud        -1.774                                 1.66
100/010/001  uuuddu        -1.761                                 1.66
100/010/001  uuudud        -1.734                                 1.65
100/010/001  uduudu        -1.356                                 1.69

The order that is called the lowest from here on, polymorph S7
uuudduddduud in 101/010/002

